# A pull to the peak of the stress for S2: MgCu2Se3O8

Its self-consistent runs, the preliminary ones and those for corrections included. Energies and band edges depend on the cutoff and k-points, and different programs and functionals share no zero. A gap that is reported also takes in k-points off these meshes
| Program | Functional | Cutoff (eV) | Cell | Å³/atom | k-points | Energy (eV) | Band edges on its mesh (eV) | Pressure (GPa) | Largest force (eV/Å) |
| --- | --- | --- | --- | --- | --- | --- | --- | --- | --- |
| Our DFT code | r2scan+rvv10 | 500 | Cu8Mg4Se12O32 | 13.484 | 8 | −144627.66750 | 7.7533 9.7841 | −0.004 | 0.0065 |
| Our DFT code | r2scan+rvv10 | 500 | Cu8Mg4Se12O32 | 13.484 | 31 | −144627.66758 | 7.7612 9.7679 | −0.004 | 0.0065 |
| Our DFT code | r2scan+rvv10 | 500 | Cu8Mg4Se12O32 | 13.543 | 13 | −144627.64663 | 7.6934 9.6975 | −0.297 | 0.0011 |
| Our DFT code | r2scan+rvv10 | 500 | Cu8Mg4Se12O32 | 13.679 | 13 | −144627.63462 | 7.5578 9.5877 | −0.642 | 0.0009 |
| Our DFT code | r2scan+rvv10 | 500 | Cu8Mg4Se12O32 | 13.679 | 13 | −144627.62142 | 7.5579 9.5766 | −0.863 | 0.0020 |
| Our DFT code | r2scan+rvv10 | 500 | Cu8Mg4Se12O32 | 13.542 | 13 | −144627.63485 | 7.6985 9.7022 | −0.197 | 0.0015 |
| Our DFT code | r2scan+rvv10 | 500 | Cu8Mg4Se12O32 | 13.542 | 13 | −144627.62920 | 7.6931 9.6884 | −0.230 | 0.0009 |
| Our DFT code | r2scan+rvv10 | 500 | Cu8Mg4Se12O32 | 13.542 | 13 | −144627.63550 | 7.6982 9.6932 | −0.276 | 0.0016 |
| Our DFT code | r2scan+rvv10 | 500 | Cu8Mg4Se12O32 | 13.546 | 13 | −144627.64670 | 7.6903 9.6953 | −0.299 | 0.0006 |
| Our DFT code | r2scan+rvv10 | 500 | Cu8Mg4Se12O32 | 13.725 | 13 | −144627.34241 | 7.5113 9.4481 | −1.049 | 0.0017 |
| Our DFT code | r2scan+rvv10 | 500 | Cu8Mg4Se12O32 | 13.755 | 13 | −144627.34304 | 7.4817 9.4242 | −1.141 | 0.0017 |
| Our DFT code | r2scan+rvv10 | 500 | Cu8Mg4Se12O32 | 14.019 | 13 | −144626.45005 | 7.2499 9.0652 | −1.954 | 0.0103 |
| Our DFT code | r2scan+rvv10 | 500 | Cu8Mg4Se12O32 | 14.060 | 13 | −144626.45143 | 7.2111 9.0332 | −2.067 | 0.0073 |
| Our DFT code | r2scan+rvv10 | 500 | Cu8Mg4Se12O32 | 14.350 | 13 | −144625.12077 | 6.9936 8.5979 | −2.695 | 0.0106 |
| Our DFT code | r2scan+rvv10 | 500 | Cu8Mg4Se12O32 | 14.380 | 13 | −144625.12195 | 6.9638 8.5785 | −2.774 | 0.0052 |
| Our DFT code | r2scan+rvv10 | 500 | Cu8Mg4Se12O32 | 14.687 | 13 | −144623.50784 | 6.7742 7.7785 | −3.108 | 0.0100 |
| Our DFT code | r2scan+rvv10 | 500 | Cu8Mg4Se12O32 | 14.664 | 13 | −144623.51674 | 6.7918 7.7856 | −3.082 | 0.0076 |
| Our DFT code | r2scan+rvv10 | 500 | Cu8Mg4Se12O32 | 14.664 | 26 | −144623.51669 | 6.7928 7.7808 | −3.082 | 0.0076 |
| Our DFT code | r2scan+rvv10 | 500 | Cu8Mg4Se12O32 | 14.651 | 26 | −144623.51885 | 6.8033 7.7808 | −3.031 | 0.0088 |
| Our DFT code | r2scan+rvv10 | 500 | Cu8Mg4Se12O32 | 14.905 | 26 | −144622.51157 |  | −3.123 | 0.0048 |
| Our DFT code | r2scan+rvv10 | 500 | Cu8Mg4Se12O32 | 14.905 | 50 | −144622.51151 |  | −3.123 | 0.0048 |
| Our DFT code | r2scan+rvv10 | 500 | Cu8Mg4Se12O32 | 14.578 | 50 | −144622.76011 |  | −2.488 | 0.0100 |
| Our DFT code | r2scan+rvv10 | 500 | Cu8Mg4Se12O32 | 14.420 | 50 | −144622.80805 |  | −2.157 | 0.0049 |
| Our DFT code | r2scan+rvv10 | 500 | Cu8Mg4Se12O32 | 14.468 | 50 | −144622.81298 |  | −2.239 | 0.0084 |
| Our DFT code | r2scan+rvv10 | 500 | Cu8Mg4Se12O32 | 14.518 | 13 | −144624.33595 | 6.8802 8.2938 | −2.997 | 0.0090 |
| Our DFT code | r2scan+rvv10 | 500 | Cu8Mg4Se12O32 | 14.780 | 26 | −144622.76307 | 6.6624 6.9114 | −2.876 | 0.0067 |
| Our DFT code | r2scan+rvv10 | 500 | Cu8Mg4Se12O32 | 14.650 | 26 | −144623.19226 |  | −2.886 | 0.0092 |
| Our DFT code | r2scan+rvv10 | 500 | Cu8Mg4Se12O32 | 14.650 | 50 | −144623.19204 |  | −2.886 | 0.0093 |
| Our DFT code | r2scan+rvv10 | 500 | Cu8Mg4Se12O32 | 14.142 | 50 | −144623.32723 |  | −1.814 | 0.0090 |
| Our DFT code | r2scan+rvv10 | 500 | Cu8Mg4Se12O32 | 14.362 | 50 | −144623.39025 |  | −2.295 | 0.0095 |
| Our DFT code | r2scan+rvv10 | 500 | Cu8Mg4Se12O32 | 14.341 | 50 | −144623.39326 |  | −2.262 | 0.0084 |
| Our DFT code | r2scan+rvv10 | 500 | Cu8Mg4Se12O32 | 14.716 | 26 | −144623.12681 | 6.7496 7.3876 | −2.970 | 0.0065 |
| Our DFT code | r2scan+rvv10 | 500 | Cu8Mg4Se12O32 | 14.682 | 26 | −144623.12813 | 6.7784 7.3817 | −2.901 | 0.0046 |
